# A search under pressure: In2Ni3Si3

DFT here is VASP in r²SCAN+rVV10.

S56 at 15 GPa, as DFT relaxed it:
P1; a 5.978, b 6.004, c 12.182, α 78.2, β 85.7, γ 89.1
In 0.253 0.721 0.421
In 0.504 0.405 0.575
In 0.001 0.397 0.630
In 0.753 0.846 0.388
In 0.898 0.358 0.406
In 0.982 0.934 0.579
In 0.485 0.888 0.619
In 0.397 0.231 0.377
Si 0.035 0.836 0.965
Si 0.423 0.703 0.033
Si 0.113 0.660 0.769
Si 0.151 0.068 0.234
Si 0.716 0.729 0.840
Si 0.561 0.995 0.157
Si 0.533 0.336 0.964
Si 0.921 0.206 0.037
Si 0.613 0.156 0.769
Si 0.652 0.583 0.230
Si 0.219 0.229 0.841
Si 0.058 0.490 0.162
Ni 0.278 0.059 0.038
Ni 0.178 0.479 0.962
Ni 0.416 0.357 0.148
Ni 0.851 0.371 0.853
Ni 0.298 0.720 0.213
Ni 0.969 0.013 0.783
Ni 0.779 0.557 0.039
Ni 0.681 0.979 0.963
Ni 0.917 0.860 0.147
Ni 0.352 0.871 0.851
Ni 0.792 0.216 0.227
Ni 0.471 0.512 0.779
In has 1 to 3 Si at 2.65–3.41 Å (uncounted ones from 3.35); Ni has 5 to 7 Si at 2.22–2.50 Å; Si–Si contacts of 2.52–2.58 Å; In–Ni contacts of 2.52 Å.

VASP's OSZICAR for S56 at 15 GPa, and the stress from its OUTCAR, to which the script adds a correction for the finite basis (the Pulay stress):
       N       E                     dE             d eps       ncg     rms          rms(c)
DAV:   1     0.125530274356E+05    0.12553E+05   -0.11261E+05 36240   0.765E+03
DAV:   2     0.524698570793E+04   -0.73060E+04   -0.66554E+04 37350   0.270E+03
DAV:   3     0.127370923369E+04   -0.39733E+04   -0.37710E+04 39930   0.140E+03
DAV:   4    -0.339268977261E+02   -0.13076E+04   -0.12074E+04 41190   0.113E+03
DAV:   5    -0.414006766902E+03   -0.38008E+03   -0.34820E+03 42255   0.825E+02
DAV:   6    -0.555908614970E+03   -0.14190E+03   -0.13807E+03 49680   0.402E+02    0.973E+01
DAV:   7    -0.557680995988E+03   -0.17724E+01   -0.13241E+03 35160   0.104E+03    0.829E+01
DAV:   8    -0.430902727153E+03    0.12678E+03   -0.75078E+02 39405   0.106E+03    0.287E+01
DAV:   9    -0.436631024782E+03   -0.57283E+01   -0.15691E+02 47145   0.307E+02    0.218E+01
DAV:  10    -0.437086355320E+03   -0.45533E+00   -0.39374E+01 41640   0.201E+02    0.129E+01
DAV:  11    -0.437335525963E+03   -0.24917E+00   -0.15477E+01 47760   0.100E+02    0.789E+00
DAV:  12    -0.437455210048E+03   -0.11968E+00   -0.42560E+00 43275   0.554E+01    0.651E+00
DAV:  13    -0.437709488855E+03   -0.25428E+00   -0.17407E+00 39975   0.535E+01    0.693E+00
DAV:  14    -0.437512063407E+03    0.19743E+00   -0.12817E+00 42240   0.398E+01    0.215E+00
DAV:  15    -0.437519117751E+03   -0.70543E-02   -0.37703E-01 48315   0.164E+01    0.188E+00
DAV:  16    -0.437497938717E+03    0.21179E-01   -0.82383E-02 41640   0.108E+01    0.996E-01
DAV:  17    -0.437494976402E+03    0.29623E-02   -0.61319E-02 49530   0.396E+00    0.327E-01
DAV:  18    -0.437495592309E+03   -0.61591E-03   -0.91391E-03 48075   0.305E+00    0.283E-01
DAV:  19    -0.437495227732E+03    0.36458E-03   -0.29681E-03 44280   0.225E+00    0.150E-01
DAV:  20    -0.437495177096E+03    0.50635E-04   -0.14391E-03 49485   0.719E-01    0.694E-02
DAV:  21    -0.437495163668E+03    0.13428E-04   -0.29793E-04 33285   0.649E-01    0.530E-02
DAV:  22    -0.437495147988E+03    0.15680E-04   -0.15210E-04 37890   0.322E-01    0.233E-02
DAV:  23    -0.437495147035E+03    0.95372E-06   -0.77980E-05 33570   0.188E-01
   1 F= -.43749515E+03 E0= -.43747143E+03  d E =-.474438E-01
  in kB     131.50210   132.01938   131.95834     0.32532     0.12992     0.09374
  external pressure =      131.83 kB  Pullay stress =        0.00 kB

S1 at 15 GPa, as DFT relaxed it:
P21/m; a 4.623, b 3.669, c 25.646, α 90.0, β 93.3, γ 90.0
In 2e 0.768 0.250 0.985
In 2e 0.229 0.250 0.514
In 2e 0.987 0.750 0.384
In 2e 0.549 0.750 0.586
Si 2e 0.331 0.250 0.171
Si 2e 0.149 0.250 0.879
Si 2e 0.555 0.250 0.077
Si 2e 0.128 0.750 0.773
Si 2e 0.356 0.750 0.278
Si 2e 0.348 0.750 0.679
Ni 2e 0.355 0.750 0.113
Ni 2e 0.102 0.750 0.199
Ni 2e 0.602 0.750 0.199
Ni 2e 0.961 0.750 0.920
Ni 2e 0.150 0.250 0.715
Ni 2e 0.168 0.250 0.317
In has 0 to 3 Si at 2.60–3.30 Å (uncounted ones from 3.32); Ni has 5 or 6 Si at 2.23–2.62 Å; Si–Si contacts of 2.51 Å; Ni–Ni contacts of 2.31 Å; In–Ni contacts of 2.55–2.59 Å.

VASP's OSZICAR for S1 at 15 GPa, and the stress from its OUTCAR, to which the script adds a correction for the finite basis (the Pulay stress):
       N       E                     dE             d eps       ncg     rms          rms(c)
DAV:   1    -0.543190309185E+03   -0.54319E+03   -0.15487E+02 35950   0.349E+02    0.490E+01
DAV:   2    -0.261718946844E+04   -0.20740E+04   -0.59480E+03 31900   0.291E+03    0.261E+02
DAV:   3    -0.534804612016E+03    0.20824E+04   -0.59058E+03 27075   0.121E+03    0.142E+02
DAV:   4    -0.396900606862E+03    0.13790E+03   -0.14965E+03 34330   0.473E+02    0.838E+01
DAV:   5    -0.373815129656E+03    0.23085E+02   -0.65293E+02 32170   0.402E+02    0.466E+01
DAV:   6    -0.418283657730E+03   -0.44469E+02   -0.60118E+02 30200   0.428E+02    0.262E+01
DAV:   7    -0.436650572748E+03   -0.18367E+02   -0.21587E+02 33190   0.190E+02    0.189E+01
DAV:   8    -0.439381791699E+03   -0.27312E+01   -0.37771E+01 32220   0.131E+02    0.160E+01
DAV:   9    -0.439025510963E+03    0.35628E+00   -0.11068E+01 33260   0.691E+01    0.115E+01
DAV:  10    -0.439067824287E+03   -0.42313E-01   -0.29261E+00 34700   0.280E+01    0.837E+00
DAV:  11    -0.439017494267E+03    0.50330E-01   -0.95111E-01 34070   0.182E+01    0.655E+00
DAV:  12    -0.438999617670E+03    0.17877E-01   -0.53575E-01 34140   0.230E+01    0.474E+00
DAV:  13    -0.438993660194E+03    0.59575E-02   -0.34773E-01 34700   0.152E+01    0.366E+00
DAV:  14    -0.438589356101E+03    0.40430E+00   -0.38067E-01 33590   0.135E+01    0.296E+00
DAV:  15    -0.438523930171E+03    0.65426E-01   -0.17030E-01 32940   0.127E+01    0.314E+00
DAV:  16    -0.438422383714E+03    0.10155E+00   -0.15763E-01 34370   0.881E+00    0.289E+00
DAV:  17    -0.438343550972E+03    0.78833E-01   -0.34821E-01 33720   0.120E+01    0.150E+00
DAV:  18    -0.438361047014E+03   -0.17496E-01   -0.12573E-01 34980   0.763E+00    0.939E-01
DAV:  19    -0.438340396500E+03    0.20651E-01   -0.99239E-02 31740   0.897E+00    0.519E-01
DAV:  20    -0.438342081704E+03   -0.16852E-02   -0.19864E-02 33770   0.228E+00    0.464E-01
DAV:  21    -0.438346915085E+03   -0.48334E-02   -0.92761E-03 32690   0.145E+00    0.672E-01
DAV:  22    -0.438339299007E+03    0.76161E-02   -0.12932E-02 29770   0.326E+00    0.336E-01
DAV:  23    -0.438338823627E+03    0.47538E-03   -0.24497E-03 34390   0.896E-01    0.236E-01
DAV:  24    -0.438338996692E+03   -0.17307E-03   -0.56635E-04 26750   0.488E-01    0.238E-01
DAV:  25    -0.438338940537E+03    0.56155E-04   -0.91469E-05 21440   0.143E-01    0.231E-01
DAV:  26    -0.438338559558E+03    0.38098E-03   -0.55572E-04 24420   0.901E-01    0.131E-01
DAV:  27    -0.438338453071E+03    0.10649E-03   -0.64151E-04 31210   0.669E-01    0.999E-02
DAV:  28    -0.438338388472E+03    0.64600E-04   -0.13038E-04 24720   0.178E-01    0.844E-02
DAV:  29    -0.438338360092E+03    0.28380E-04   -0.90720E-05 20730   0.135E-01    0.736E-02
DAV:  30    -0.438338346660E+03    0.13432E-04   -0.84629E-05 19500   0.149E-01    0.556E-02
DAV:  31    -0.438338334806E+03    0.11853E-04   -0.43015E-05 17780   0.188E-01    0.304E-02
DAV:  32    -0.438338333709E+03    0.10974E-05   -0.74020E-05 22510   0.152E-01
   1 F= -.43833833E+03 E0= -.43831410E+03  d E =-.484633E-01
  in kB     136.52381   135.30380   134.55531     0.00000     0.00000    -0.19511
  external pressure =      135.46 kB  Pullay stress =        0.00 kB

S5 at 15 GPa, as DFT relaxed it:
C2/m; a 25.467, b 3.672, c 4.644, α 90.0, β 93.1, γ 90.0
In 4i 0.285 0.000 0.157
In 4i 0.186 0.000 0.387
Si 4i 0.028 0.500 0.270
Si 4i 0.421 0.500 0.246
Si 4i 0.122 0.500 0.051
Ni 4i 0.086 0.000 0.249
Ni 2c 0.000 0.000 0.500
Ni 2a 0.000 0.000 0.000
Ni 4i 0.381 0.000 0.434
In has 1 or 3 Si at 2.60–3.29 Å; Ni has 5 or 6 Si at 2.25–2.63 Å; Si–Si contacts of 2.52 Å; Ni–Ni contacts of 2.32 Å; In–Ni contacts of 2.58 Å.

VASP's OSZICAR for S5 at 15 GPa, and the stress from its OUTCAR, to which the script adds a correction for the finite basis (the Pulay stress):
       N       E                     dE             d eps       ncg     rms          rms(c)
DAV:   1    -0.224164429042E+03   -0.22416E+03   -0.15972E+01 38760   0.131E+02    0.128E+01
DAV:   2    -0.229973072327E+03   -0.58086E+01   -0.45618E+01 30507   0.368E+02    0.366E+01
DAV:   3    -0.220065547826E+03    0.99075E+01   -0.41506E+01 28437   0.268E+02    0.125E+01
DAV:   4    -0.219309719060E+03    0.75583E+00   -0.49528E+00 36069   0.953E+01    0.547E+00
DAV:   5    -0.219124190022E+03    0.18553E+00   -0.12562E+00 33927   0.443E+01    0.364E+00
DAV:   6    -0.219103130754E+03    0.21059E-01   -0.38513E-01 33198   0.270E+01    0.278E+00
DAV:   7    -0.219080813776E+03    0.22317E-01   -0.21278E-01 37968   0.198E+01    0.129E+00
DAV:   8    -0.219090444382E+03   -0.96306E-02   -0.91039E-02 35574   0.127E+01    0.964E-01
DAV:   9    -0.219082996966E+03    0.74474E-02   -0.31301E-02 29670   0.103E+01    0.421E-01
DAV:  10    -0.219082522882E+03    0.47408E-03   -0.10307E-02 37257   0.334E+00    0.333E-01
DAV:  11    -0.219083147743E+03   -0.62486E-03   -0.23029E-03 35250   0.143E+00    0.379E-01
DAV:  12    -0.219081928806E+03    0.12189E-02   -0.22711E-03 35862   0.261E+00    0.825E-02
DAV:  13    -0.219082050928E+03   -0.12212E-03   -0.10845E-03 37707   0.546E-01    0.548E-02
DAV:  14    -0.219082019921E+03    0.31007E-04   -0.12850E-04 27951   0.512E-01    0.314E-02
DAV:  15    -0.219082025363E+03   -0.54422E-05   -0.53825E-05 27168   0.229E-01    0.315E-02
DAV:  16    -0.219082025891E+03   -0.52838E-06   -0.53047E-06 14055   0.145E-01
   1 F= -.21908203E+03 E0= -.21907098E+03  d E =-.220865E-01
  in kB     131.05624   130.99181   131.09899    -0.00000    -0.00000    -0.05430
  external pressure =      131.05 kB  Pullay stress =        0.00 kB

In at 15 GPa, as DFT relaxed it:
I4/mmm; a 2.962, b 2.962, c 4.818, α 90.0, β 90.0, γ 90.0
In 2a 0.000 0.000 0.000
In has 12 neighbours at 2.96–3.19 Å.

VASP's OSZICAR for In at 15 GPa, and the stress from its OUTCAR, to which the script adds a correction for the finite basis (the Pulay stress):
       N       E                     dE             d eps       ncg     rms          rms(c)
DAV:   1    -0.220677541857E+02   -0.22068E+02   -0.33690E-01 43816   0.193E+01    0.121E+00
DAV:   2    -0.220638160158E+02    0.39382E-02   -0.33199E-02 48628   0.807E+00    0.106E+00
DAV:   3    -0.220642931419E+02   -0.47713E-03   -0.22085E-03 39980   0.302E+00    0.461E-01
DAV:   4    -0.220645150927E+02   -0.22195E-03   -0.25050E-04 36632   0.283E-01    0.105E-01
DAV:   5    -0.220645313224E+02   -0.16230E-04   -0.46199E-05 44152   0.114E-01    0.187E-02
DAV:   6    -0.220645325026E+02   -0.11802E-05   -0.29899E-06 34872   0.238E-02    0.119E-02
DAV:   7    -0.220645333324E+02   -0.82979E-06   -0.16642E-07 24852   0.590E-03    0.259E-03
DAV:   8    -0.220645337564E+02   -0.42402E-06   -0.51781E-08 20064   0.908E-03    0.646E-04
DAV:   9    -0.220645338289E+02   -0.72460E-07   -0.21300E-08 18700   0.425E-03
   1 F= -.22064534E+02 E0= -.22063664E+02  d E =-.173936E-02
  in kB     148.93303   148.93303   144.53869     0.00000     0.00000     0.00000
  external pressure =      147.47 kB  Pullay stress =        0.00 kB

SiNi at 15 GPa, as DFT relaxed it:
Pnma; a 4.960, b 3.307, c 5.375, α 90.0, β 90.0, γ 90.0
Si 4c 0.325 0.250 0.588
Ni 4c 0.011 0.750 0.685
Ni has 6 Si at 2.22–2.33 Å; Si–Si contacts of 2.58 Å.

VASP's OSZICAR for SiNi at 15 GPa, and the stress from its OUTCAR, to which the script adds a correction for the finite basis (the Pulay stress):
       N       E                     dE             d eps       ncg     rms          rms(c)
DAV:   1    -0.882761957459E+02   -0.88276E+02   -0.28963E+00 20688   0.474E+01    0.583E+00
DAV:   2    -0.886450198668E+02   -0.36882E+00   -0.58299E+00 18776   0.124E+02    0.819E+00
DAV:   3    -0.879036454606E+02    0.74137E+00   -0.20254E+00 17520   0.767E+01    0.151E+00
DAV:   4    -0.879254735822E+02   -0.21828E-01   -0.16238E-01 21064   0.724E+00    0.437E-01
DAV:   5    -0.879240891377E+02    0.13844E-02   -0.96618E-03 19552   0.385E+00    0.105E-01
DAV:   6    -0.879241289069E+02   -0.39769E-04   -0.10970E-03 22004   0.651E-01    0.519E-02
DAV:   7    -0.879241657555E+02   -0.36849E-04   -0.66015E-05 17560   0.203E-01    0.306E-02
DAV:   8    -0.879241476295E+02    0.18126E-04   -0.83014E-06 11032   0.140E-01    0.385E-03
DAV:   9    -0.879241433889E+02    0.42406E-05   -0.20869E-06  8976   0.630E-02    0.387E-03
DAV:  10    -0.879241415974E+02    0.17915E-05   -0.13336E-06  8472   0.576E-02
   1 F= -.87924142E+02 E0= -.87918988E+02  d E =-.103078E-01
  in kB     132.13101   123.26735   119.61376     0.00000     0.00000     0.00000
  external pressure =      125.00 kB  Pullay stress =        0.00 kB
